# Self-consistent phonons for F3-1: Hf8GaMo4

Its self-consistent runs, the preliminary ones and those for corrections included. Energies and band edges depend on the cutoff and k-points, and different programs and functionals share no zero
| Program | Functional | Cutoff (eV) | Cell | Å³/atom | k-points | Energy (eV) | Pressure (GPa) | Largest force (eV/Å) |
| --- | --- | --- | --- | --- | --- | --- | --- | --- |
| Our DFT code | r2scan+rvv10 | 500 | Hf8Mo4Ga1 | 19.238 | 16 | −149497.58296 | 0.102 | 0.0627 |
| Our DFT code | r2scan+rvv10 | 500 | Hf8Mo4Ga1 | 19.245 | 47 | −149497.60144 | 0.010 | 0.0090 |
| Our DFT code | r2scan+rvv10 | 500 | Hf8Mo4Ga1 | 19.245 | 113 | −149497.59761 | 0.042 | 0.0199 |
| Our DFT code | r2scan+rvv10 | 500 | Hf8Mo4Ga1 | 19.245 | 72 | −149497.59452 | 0.085 | 0.0352 |
| Our DFT code | r2scan+rvv10 | 500 | Hf24Mo12Ga3 | 19.648 | 24 | −448486.79448 | −0.220 | 3.9098 |
| Our DFT code | r2scan+rvv10 | 500 | Hf24Mo12Ga3 | 19.648 | 24 | −448488.03728 | −0.831 | 2.7627 |
| Our DFT code | r2scan+rvv10 | 500 | Hf24Mo12Ga3 | 19.648 | 24 | −448487.75279 | −0.549 | 3.2967 |
| Our DFT code | r2scan+rvv10 | 500 | Hf24Mo12Ga3 | 19.648 | 24 | −448488.53895 | −1.200 | 2.2489 |
| Our DFT code | r2scan+rvv10 | 500 | Hf24Mo12Ga3 | 19.648 | 24 | −448487.99277 | −0.695 | 2.7579 |
| Our DFT code | r2scan+rvv10 | 500 | Hf24Mo12Ga3 | 19.648 | 24 | −448487.98981 | −0.712 | 4.3020 |
| Our DFT code | r2scan+rvv10 | 500 | Hf24Mo12Ga3 | 19.648 | 24 | −448488.17272 | −0.715 | 2.7861 |
| Our DFT code | r2scan+rvv10 | 500 | Hf24Mo12Ga3 | 19.648 | 24 | −448487.63463 | −0.295 | 2.6499 |
| Our DFT code | r2scan+rvv10 | 500 | Hf24Mo12Ga3 | 19.648 | 24 | −448487.68336 | −0.587 | 3.4976 |
| Our DFT code | r2scan+rvv10 | 500 | Hf24Mo12Ga3 | 19.648 | 24 | −448488.23118 | −0.751 | 2.3986 |
| Our DFT code | r2scan+rvv10 | 500 | Hf24Mo12Ga3 | 19.648 | 24 | −448488.03683 | −1.100 | 2.8992 |
| Our DFT code | r2scan+rvv10 | 500 | Hf24Mo12Ga3 | 19.648 | 24 | −448489.05717 | −1.471 | 2.5941 |
| Our DFT code | r2scan+rvv10 | 500 | Hf24Mo12Ga3 | 19.648 | 24 | −448488.76242 | −1.396 | 2.2127 |
| Our DFT code | r2scan+rvv10 | 500 | Hf24Mo12Ga3 | 19.648 | 24 | −448487.46275 | −0.668 | 3.6995 |
